# Inelastic neutron scattering: V2CrGeF20, polymorph S168

The nominal charges in V2CrGeF20 are V +5, Cr +6, Ge +4 and F -1.

Inelastic neutron scattering of polymorph S168: peaks of a powder's coherent one-phonon spectrum at 20 K, from the learned potential's phonons, averaged over Q from 2 to 10 1/Å
A peak is a bin, 1.31 meV wide, that stands over three combined standard errors above the dip between it and any higher one. The search starts after the first bin that lies wholly above 0.1 THz, and at most the ten highest are listed. The spectrum is highest at 2.0 meV, with S = 0.4393 ±0.0133, but that bin doesn't pass this test, so the table omits it.
| Energy (meV) | THz | S (fm² per meV and atom) | Standard error of S over ten batches of directions |
| --- | --- | --- | --- |
| 15.1 | 3.65 | 0.0782 | ±0.0014 |
| 20.3 | 4.92 | 0.0894 | ±0.0011 |
| 24.3 | 5.87 | 0.0695 | ±0.0007 |
| 30.8 | 7.46 | 0.0502 | ±0.0004 |
| 33.5 | 8.09 | 0.0557 | ±0.0007 |
| 37.4 | 9.04 | 0.0623 | ±0.0005 |
| 42.6 | 10.31 | 0.0244 | ±0.0002 |
| 47.9 | 11.58 | 0.0311 | ±0.0007 |
| 87.2 | 21.10 | 0.0140 | ±0.0003 |
| 97.7 | 23.63 | 0.0126 | ±0.0001 |

Limits and warnings
The bars cover the sampling alone. Incoherent scattering, absorption, scattering by several phonons and the modes' widths are left out, as is which Q and E an instrument can reach.
With the force constants interpolated between the supercell's own wave vectors, S168 has imaginary modes down to 0.27i THz, which are left out of any sum that meets them. At q = (0, 1/5, −1/5) in the conventional cell's reciprocal axes, interpolation gives 0.27i THz, and a supercell that holds that wave vector gives 0.22 THz. So that mode is an artefact of the interpolation.
In S168 52% of the rms force at 300 K isn't harmonic, so its values at that temperature and above are rough.
No separate long-range electric term is added to the phonons, so the splitting of longitudinal from transverse optical modes is missing at Γ and rough near it.
The potential has no spins, and magnetic scattering is left out.

Wall time and hardware
The phonons, the pair distributions and the neutron spectra together, in the learned potential, for S168 (48 atoms in the cell): 95 s on one H100 and 20 CPU cores, both shared with up to five other calculations.
